# A shear to the peak of the stress for F1-1: KRbAgSn3F9

Its self-consistent runs, the preliminary ones and those for corrections included. Energies and band edges depend on the cutoff and k-points, and different programs and functionals share no zero. A gap that is reported also takes in k-points off these meshes
| Program | Functional | Cutoff (eV) | Cell | Å³/atom | k-points | Energy (eV) | Band edges on its mesh (eV) | Pressure (GPa) | Largest force (eV/Å) |
| --- | --- | --- | --- | --- | --- | --- | --- | --- | --- |
| Our DFT code | r2scan+rvv10 | 500 | Rb2K2Ag2Sn6F18 | 18.201 | 10 | −75652.83923 | 4.6837 7.3559 | −0.005 | 0.0040 |
| Our DFT code | r2scan+rvv10 | 500 | Rb2K2Ag2Sn6F18 | 18.201 | 38 | −75652.84052 | 4.7331 7.3556 | −0.006 | 0.0040 |
| Our DFT code | r2scan+rvv10 | 500 | Rb2K2Ag2Sn6F18 | 18.201 | 20 | −75652.83926 | 4.7236 7.3561 | −0.005 | 0.0018 |
| Our DFT code | r2scan+rvv10 | 500 | Rb2K2Ag2Sn6F18 | 18.383 | 20 | −75652.82699 | 4.5833 7.2526 | −0.378 | 0.0016 |
| Our DFT code | r2scan+rvv10 | 500 | Rb2K2Ag2Sn6F18 | 18.383 | 20 | −75652.83115 | 4.6209 7.2218 | −0.302 | 0.0021 |
| Our DFT code | r2scan+rvv10 | 500 | Rb2K2Ag2Sn6F18 | 18.383 | 20 | −75652.82905 | 4.6249 7.2731 | −0.289 | 0.0008 |
| Our DFT code | r2scan+rvv10 | 500 | Rb2K2Ag2Sn6F18 | 18.201 | 20 | −75652.83481 | 4.7220 7.3551 | −0.002 | 0.0011 |
| Our DFT code | r2scan+rvv10 | 500 | Rb2K2Ag2Sn6F18 | 18.201 | 20 | −75652.83792 | 4.7246 7.3582 | 0.005 | 0.0012 |
| Our DFT code | r2scan+rvv10 | 500 | Rb2K2Ag2Sn6F18 | 18.197 | 20 | −75652.83927 | 4.7252 7.3584 | −0.000 | 0.0011 |
| Our DFT code | r2scan+rvv10 | 500 | Rb2K2Ag2Sn6F18 | 18.186 | 20 | −75652.82061 | 4.7359 7.3691 | −0.030 | 0.0023 |
| Our DFT code | r2scan+rvv10 | 500 | Rb2K2Ag2Sn6F18 | 18.172 | 20 | −75652.82078 | 4.7470 7.3716 | −0.001 | 0.0014 |
| Our DFT code | r2scan+rvv10 | 500 | Rb2K2Ag2Sn6F18 | 18.139 | 20 | −75652.75867 | 4.7903 7.3907 | −0.060 | 0.0007 |
| Our DFT code | r2scan+rvv10 | 500 | Rb2K2Ag2Sn6F18 | 18.100 | 20 | −75652.75892 | 4.8160 7.4042 | 0.003 | 0.0016 |
| Our DFT code | r2scan+rvv10 | 500 | Rb2K2Ag2Sn6F18 | 18.103 | 20 | −75652.75887 | 4.8162 7.4038 | 0.002 | 0.0012 |
| Our DFT code | r2scan+rvv10 | 500 | Rb2K2Ag2Sn6F18 | 18.033 | 20 | −75652.65097 | 4.9029 7.4294 | −0.074 | 0.0007 |
| Our DFT code | r2scan+rvv10 | 500 | Rb2K2Ag2Sn6F18 | 17.996 | 20 | −75652.65243 | 4.9389 7.4306 | −0.044 | 0.0009 |
| Our DFT code | r2scan+rvv10 | 500 | Rb2K2Ag2Sn6F18 | 17.931 | 20 | −75652.65380 | 5.0067 7.4289 | −0.041 | 0.0013 |
| Our DFT code | r2scan+rvv10 | 500 | Rb2K2Ag2Sn6F18 | 17.767 | 20 | −75652.64407 | 5.1803 7.4465 | 0.087 | 0.0009 |
| Our DFT code | r2scan+rvv10 | 500 | Rb2K2Ag2Sn6F18 | 17.890 | 20 | −75652.65415 | 5.0487 7.4350 | −0.013 | 0.0016 |
| Our DFT code | r2scan+rvv10 | 500 | Rb2K2Ag2Sn6F18 | 17.873 | 20 | −75652.65406 | 5.0678 7.4345 | −0.008 | 0.0016 |
| Our DFT code | r2scan+rvv10 | 500 | Rb2K2Ag2Sn6F18 | 17.855 | 20 | −75652.65380 | 5.0863 7.4359 | 0.005 | 0.0010 |
| Our DFT code | r2scan+rvv10 | 500 | Rb2K2Ag2Sn6F18 | 17.861 | 20 | −75652.65386 | 5.0807 7.4347 | 0.001 | 0.0016 |
| Our DFT code | r2scan+rvv10 | 500 | Rb2K2Ag2Sn6F18 | 18.137 | 20 | −75652.79552 | 4.7789 7.3871 | 0.008 | 0.0005 |
| Our DFT code | r2scan+rvv10 | 500 | Rb2K2Ag2Sn6F18 | 18.142 | 20 | −75652.79555 | 4.7753 7.3855 | −0.002 | 0.0006 |
| Our DFT code | r2scan+rvv10 | 500 | Rb2K2Ag2Sn6F18 | 17.983 | 20 | −75652.70358 | 4.9444 7.4344 | 0.080 | 0.0019 |
| Our DFT code | r2scan+rvv10 | 500 | Rb2K2Ag2Sn6F18 | 18.019 | 20 | −75652.70851 | 4.9035 7.4309 | 0.040 | 0.0014 |
| Our DFT code | r2scan+rvv10 | 500 | Rb2K2Ag2Sn6F18 | 18.060 | 20 | −75652.71053 | 4.8644 7.4188 | −0.011 | 0.0016 |
| Our DFT code | r2scan+rvv10 | 500 | Rb2K2Ag2Sn6F18 | 18.051 | 20 | −75652.71032 | 4.8729 7.4215 | −0.000 | 0.0014 |
| Our DFT code | r2scan+rvv10 | 500 | Rb2K2Ag2Sn6F18 | 18.077 | 20 | −75652.73607 | 4.8437 7.4127 | 0.006 | 0.0023 |
| Our DFT code | r2scan+rvv10 | 500 | Rb2K2Ag2Sn6F18 | 18.080 | 20 | −75652.73616 | 4.8403 7.4120 | −0.000 | 0.0019 |
| Our DFT code | r2scan+rvv10 | 500 | Rb2K2Ag2Sn6F18 | 18.026 | 20 | −75652.68216 | 4.9028 7.4282 | −0.015 | 0.0014 |
| Our DFT code | r2scan+rvv10 | 500 | Rb2K2Ag2Sn6F18 | 18.014 | 20 | −75652.68190 | 4.9146 7.4302 | −0.004 | 0.0017 |
| Our DFT code | r2scan+rvv10 | 500 | Rb2K2Ag2Sn6F18 | 18.011 | 20 | −75652.68177 | 4.9184 7.4310 | 0.000 | 0.0012 |
